# Charges and bonding: K3Na7Li8Si6O3F36, polymorph S15

Calculated with VASP (r²SCAN+rVV10, r²SCAN and HSE06).

The nominal charges in K3Na7Li8Si6O3F36 are K +1, Na +1, Li +1, Si +4, O -2 and F -1.

Charges and bonding of K3Na7Li8Si6O3F36 in polymorph S15
Structure: S15 (P1), 63 atoms
Method: Bader basins of the density in r²SCAN with rVV10, by critic2

Bader charges (e) and basin volumes (Å³), as each element's mean (± is the change with lighter settings and to HSE06, and at least 0.01)
K: +0.90 ± 0.01, nominal charge +1, volume 18.7, sites from +0.89 to +0.91
Na: +0.90 ± 0.01, nominal charge +1, volume 8.5, sites from +0.90 to +0.92
Li: +0.91 ± 0.01, nominal charge +1, volume 3.0
Si: +3.33 ± 0.02, nominal charge +4, volume 2.4
O: -1.62 ± 0.01, nominal charge -2, volume 13.0, sites from -1.63 to -1.61
F: -0.87 ± 0.01, nominal charge -1, volume 14.9, sites from -0.89 to -0.86
Nominal charges are assumed with the formula, for every polymorph alike, and need not be this structure's oxidation states

Hirshfeld charges (e), as each element's mean
K +0.37, Na +0.30, Li +0.22, Si +0.43, O -0.30, F -0.19

Least density on the line between neighbours (e/Å³), as a mean, with their mean distance and the ELF there
Si–O: 0.91 at 1.69 Å, ELF 0.80
Si–F: 0.74 at 1.72 Å, ELF 0.69
Li–O: 0.22 at 1.93 Å, ELF 0.03
Li–F: 0.20 at 1.88 Å, ELF 0.02
Na–F: 0.11 at 2.35 Å, ELF 0.01
Na–O: 0.10 at 2.49 Å, ELF 0.02
K–F: 0.09 at 2.80 Å, ELF 0.02
Li–Li: 0.07 at 2.58 Å, ELF 0.02
Only the outer shell of Si counts in this ELF, which raises it beside that element even where a bond is ionic. A high value there doesn't show covalent bonding.

Range of the smooth density's electrostatic energy at the nuclei, among each element's sites (eV; not core levels: no exchange, correlation or one-centre terms)
K 0.43, Na 0.77, Li 0.92, Si 0.31, O 0.32, F 2.12

Wall time and hardware
Rough PBE steps, only to start the orbitals (for the charges), in VASP at 600 eV, 63 atoms of S15 (P1), 8 k-points, 256 bands: 442 s on 16 CPU cores (AMD EPYC)
r²SCAN+rVV10, self-consistent (for the charges), in VASP at 600 eV, 63 atoms of S15 (P1), 8 k-points, 256 bands: 699 s on 16 CPU cores (AMD EPYC)
r²SCAN+rVV10, ELF of converged orbitals (for the charges), in VASP at 600 eV, 63 atoms of S15 (P1), 8 k-points, 256 bands: 16 s on 16 CPU cores (AMD EPYC)
Rough PBE steps, only to start the orbitals (for the charges' error bars), in VASP at 500 eV, 63 atoms of S15 (P1), 2 k-points, 254 bands: 116 s on 16 CPU cores (Intel(R) Xeon(R) Processor @ 2.80GHz)
r²SCAN, self-consistent (for the charges' error bars), in VASP at 500 eV, 63 atoms of S15 (P1), 2 k-points, 254 bands: 203 s on 16 CPU cores (Intel(R) Xeon(R) Processor @ 2.80GHz)
HSE06, self-consistent from converged r²SCAN orbitals (for the charges' error bars), in VASP at 500 eV, 63 atoms of S15 (P1), 2 k-points, 208 bands: 898 s on 16 CPU cores (Intel(R) Xeon(R) Processor @ 2.80GHz)
Bader basins in critic2, 63 atoms of S15 (P1), grid 128×180×192: 17.0 s with 16 CPU threads (AMD EPYC)
Hirshfeld charges in critic2, 63 atoms of S15 (P1), grid 128×180×192: 58.3 s with 16 CPU threads (AMD EPYC)
